# A search under pressure: RbMg2Tl4HgI10

DFT here is VASP in r²SCAN+rVV10.

S319 at 3 GPa, as DFT relaxed it:
P1; a 4.369, b 13.360, c 20.704, α 98.6, β 96.0, γ 90.2
Rb 0.713 0.490 0.683
Rb 0.815 0.395 0.909
Mg 0.278 0.704 0.848
Mg 0.180 0.162 0.651
Mg 0.446 0.287 0.170
Mg 0.543 0.830 0.367
Tl 0.873 0.885 0.033
Tl 0.850 0.109 0.985
Tl 0.073 0.150 0.440
Tl 0.015 0.501 0.336
Tl 0.961 0.972 0.207
Tl 0.918 0.603 0.126
Tl 0.649 0.841 0.577
Tl 0.762 0.017 0.809
Hg 0.854 0.494 0.507
Hg 0.368 0.520 0.023
I 0.551 0.351 0.416
I 0.419 0.787 0.125
I 0.171 0.637 0.596
I 0.304 0.199 0.892
I 0.998 0.750 0.282
I 0.522 0.025 0.329
I 0.460 0.497 0.217
I 0.992 0.247 0.257
I 0.725 0.240 0.736
I 0.200 0.965 0.687
I 0.268 0.496 0.808
I 0.732 0.747 0.761
I 0.086 0.898 0.457
I 0.547 0.654 0.430
I 0.414 0.085 0.111
I 0.896 0.329 0.078
I 0.637 0.091 0.559
I 0.178 0.334 0.583
I 0.311 0.906 0.909
I 0.829 0.668 0.943
Rb has 7 or 8 I at 3.36–3.85 Å; Mg has 6 I at 2.78–3.03 Å; Tl has 6 to 8 I at 3.20–3.67 Å; Hg has 4 or 6 I at 2.70–4.04 Å.

VASP's OSZICAR for S319 at 3 GPa, and the stress from its OUTCAR, to which the script adds a correction for the finite basis (the Pulay stress):
       N       E                     dE             d eps       ncg     rms          rms(c)
DAV:   1    -0.108506904197E+04   -0.10851E+04   -0.18695E-04  2760   0.351E-02    0.150E-02
DAV:   2    -0.108506904267E+04   -0.69304E-06   -0.13328E-05  1912   0.277E-02    0.154E-02
DAV:   3    -0.108506904322E+04   -0.55691E-06   -0.41419E-06  1584   0.141E-02    0.180E-02
DAV:   4    -0.108506904310E+04    0.12756E-06   -0.27594E-06  1584   0.145E-02    0.177E-02
DAV:   5    -0.108506904370E+04   -0.60695E-06   -0.39911E-06  1568   0.225E-02
   1 F= -.10850690E+04 E0= -.10850690E+04  d E =-.266386E-23
  in kB      28.22251    30.85505    30.19843    -0.01028    -0.04790    -0.13704
  external pressure =       29.76 kB  Pullay stress =        0.00 kB

S48 at 3 GPa, as DFT relaxed it:
P1; a 4.310, b 13.425, c 21.091, α 96.9, β 94.8, γ 90.6
Rb 0.032 0.159 0.421
Rb 0.964 0.503 0.311
Mg 0.401 0.298 0.137
Mg 0.489 0.844 0.347
Mg 0.277 0.713 0.841
Mg 0.191 0.174 0.640
Tl 0.829 0.118 0.964
Tl 0.849 0.889 0.018
Tl 0.648 0.863 0.565
Tl 0.714 0.524 0.670
Tl 0.754 0.034 0.797
Tl 0.802 0.408 0.888
Tl 0.923 0.979 0.186
Tl 0.874 0.600 0.086
Hg 0.622 0.437 0.496
Hg 0.059 0.578 0.490
I 0.190 0.691 0.611
I 0.292 0.220 0.872
I 0.487 0.333 0.371
I 0.386 0.790 0.110
I 0.731 0.259 0.719
I 0.198 0.981 0.678
I 0.260 0.509 0.789
I 0.744 0.761 0.760
I 0.948 0.760 0.266
I 0.478 0.032 0.305
I 0.414 0.504 0.184
I 0.934 0.251 0.219
I 0.630 0.109 0.547
I 0.181 0.353 0.576
I 0.298 0.917 0.896
I 0.813 0.666 0.932
I 0.050 0.905 0.440
I 0.502 0.666 0.411
I 0.379 0.092 0.084
I 0.863 0.342 0.045
Rb has 8 I at 3.36–3.92 Å; Mg has 6 I at 2.78–3.03 Å; Tl has 6 to 8 I at 3.27–3.94 Å; Hg has 3 I at 2.82–3.13 Å.

VASP's OSZICAR for S48 at 3 GPa, and the stress from its OUTCAR, to which the script adds a correction for the finite basis (the Pulay stress):
       N       E                     dE             d eps       ncg     rms          rms(c)
DAV:   1    -0.108527755273E+04   -0.10853E+04   -0.91972E+00  4640   0.165E+01    0.134E+01
DAV:   2    -0.108523897844E+04    0.38574E-01   -0.12984E+00  5200   0.574E+00    0.105E+01
DAV:   3    -0.108520939277E+04    0.29586E-01   -0.31646E-01  5272   0.328E+00    0.179E+00
DAV:   4    -0.108521374610E+04   -0.43533E-02   -0.14733E-01  5160   0.185E+00    0.220E+00
DAV:   5    -0.108521482119E+04   -0.10751E-02   -0.20368E-02  6104   0.515E-01    0.286E+00
DAV:   6    -0.108521565111E+04   -0.82992E-03   -0.35821E-03  6016   0.289E-01    0.128E+00
DAV:   7    -0.108521536234E+04    0.28877E-03   -0.25385E-03  5432   0.235E-01    0.306E+00
DAV:   8    -0.108521453591E+04    0.82643E-03   -0.22818E-03  5224   0.193E-01    0.226E+00
DAV:   9    -0.108521440215E+04    0.13376E-03   -0.11707E-03  5536   0.127E-01    0.958E-01
DAV:  10    -0.108521439633E+04    0.58177E-05   -0.13584E-04  4576   0.438E-02    0.784E-01
DAV:  11    -0.108521437396E+04    0.22375E-04   -0.10528E-04  3976   0.506E-02    0.100E-01
DAV:  12    -0.108521437697E+04   -0.30175E-05   -0.19760E-05  2368   0.299E-02
   1 F= -.10852144E+04 E0= -.10852144E+04  d E =-.105497E-23
  in kB      25.80474    29.98449    29.68813    -0.13015    -0.11980     0.27775
  external pressure =       28.49 kB  Pullay stress =        0.00 kB

S59 at 3 GPa, as DFT relaxed it:
P1; a 4.300, b 13.420, c 21.108, α 96.9, β 94.8, γ 90.5
Rb 0.104 0.496 0.326
Rb 0.788 0.853 0.574
Mg 0.420 0.711 0.855
Mg 0.331 0.168 0.649
Mg 0.540 0.295 0.150
Mg 0.628 0.839 0.356
Tl 0.990 0.888 0.030
Tl 0.970 0.117 0.976
Tl 0.168 0.149 0.430
Tl 0.064 0.977 0.198
Tl 0.015 0.598 0.101
Tl 0.857 0.514 0.685
Tl 0.897 0.032 0.810
Tl 0.945 0.407 0.903
Hg 0.757 0.430 0.508
Hg 0.195 0.571 0.504
I 0.628 0.321 0.385
I 0.527 0.788 0.122
I 0.334 0.679 0.627
I 0.434 0.219 0.884
I 0.088 0.754 0.277
I 0.619 0.031 0.317
I 0.555 0.501 0.198
I 0.073 0.247 0.233
I 0.873 0.254 0.729
I 0.342 0.979 0.691
I 0.403 0.505 0.804
I 0.887 0.758 0.774
I 0.188 0.904 0.448
I 0.638 0.662 0.424
I 0.520 0.089 0.097
I 0.003 0.340 0.059
I 0.770 0.108 0.556
I 0.320 0.349 0.588
I 0.440 0.916 0.909
I 0.956 0.665 0.946
Rb has 8 I at 3.37–3.83 Å; Mg has 6 I at 2.78–3.03 Å; Tl has 6 to 8 I at 3.28–3.72 Å; Hg has 3 I at 2.82–3.16 Å.

VASP's OSZICAR for S59 at 3 GPa, and the stress from its OUTCAR, to which the script adds a correction for the finite basis (the Pulay stress):
       N       E                     dE             d eps       ncg     rms          rms(c)
DAV:   1    -0.108521726138E+04   -0.10852E+04   -0.90320E+00  4456   0.149E+01    0.151E+01
DAV:   2    -0.108518105948E+04    0.36202E-01   -0.99564E-01  5592   0.569E+00    0.136E+01
DAV:   3    -0.108519724320E+04   -0.16184E-01   -0.52661E-01  5208   0.410E+00    0.114E+01
DAV:   4    -0.108516662452E+04    0.30619E-01   -0.19149E-01  5264   0.302E+00    0.234E+00
DAV:   5    -0.108516928784E+04   -0.26633E-02   -0.32037E-02  5664   0.524E-01    0.304E+00
DAV:   6    -0.108516990639E+04   -0.61854E-03   -0.47062E-03  5680   0.381E-01    0.870E-01
DAV:   7    -0.108516990229E+04    0.40987E-05   -0.14398E-03  5488   0.133E-01    0.136E+00
DAV:   8    -0.108516976347E+04    0.13882E-03   -0.37171E-04  5656   0.916E-02    0.120E+00
DAV:   9    -0.108516964986E+04    0.11361E-03   -0.16319E-04  4672   0.623E-02    0.883E-01
DAV:  10    -0.108516955024E+04    0.99624E-04   -0.27291E-04  4880   0.868E-02    0.223E-01
DAV:  11    -0.108516955343E+04   -0.31888E-05   -0.10656E-04  4200   0.348E-02
   1 F= -.10851696E+04 E0= -.10851696E+04  d E =-.634900E-29
  in kB      26.68616    30.52659    30.29992    -0.11833    -0.09794     0.25262
  external pressure =       29.17 kB  Pullay stress =        0.00 kB

Tl4HgI6 at 3 GPa, as DFT relaxed it:
P4/mnc; a 8.925, b 8.925, c 9.122, α 90.0, β 90.0, γ 90.0
Tl 8g 0.358 0.858 0.250
Hg 2a 0.000 0.000 0.000
I 8h 0.673 0.852 0.000
I 4e 0.000 0.000 0.299
Tl has 8 I at 3.38–3.62 Å; Hg has 6 I at 2.73–3.20 Å.

VASP's OSZICAR for Tl4HgI6 at 3 GPa, and the stress from its OUTCAR, to which the script adds a correction for the finite basis (the Pulay stress):
       N       E                     dE             d eps       ncg     rms          rms(c)
DAV:   1    -0.823776985240E+03   -0.82378E+03   -0.49980E+00  2632   0.135E+01    0.383E+00
DAV:   2    -0.823768696442E+03    0.82888E-02   -0.46295E-01  2768   0.419E+00    0.280E+00
DAV:   3    -0.823763465059E+03    0.52314E-02   -0.66775E-02  2760   0.148E+00    0.111E+00
DAV:   4    -0.823764126010E+03   -0.66095E-03   -0.54901E-03  2960   0.424E-01    0.479E-01
DAV:   5    -0.823764189931E+03   -0.63922E-04   -0.12406E-03  3112   0.154E-01    0.112E-01
DAV:   6    -0.823764178480E+03    0.11451E-04   -0.16362E-04  2432   0.715E-02    0.457E-02
DAV:   7    -0.823764181455E+03   -0.29752E-05   -0.29000E-05  1872   0.250E-02
   1 F= -.82376418E+03 E0= -.82376418E+03  d E =-.310811E-85
  in kB      29.61865    29.61865    28.97636     0.00000     0.00000     0.00000
  external pressure =       29.40 kB  Pullay stress =        0.00 kB

MgTl4I6 at 3 GPa, as DFT relaxed it:
P4/mnc; a 8.690, b 8.690, c 9.493, α 90.0, β 90.0, γ 90.0
Mg 2a 0.000 0.000 0.000
Tl 8g 0.361 0.861 0.250
I 8h 0.692 0.853 0.000
I 4e 0.000 0.000 0.294
Mg has 6 I at 2.79–2.97 Å; Tl has 8 I at 3.35–3.73 Å.

VASP's OSZICAR for MgTl4I6 at 3 GPa, and the stress from its OUTCAR, to which the script adds a correction for the finite basis (the Pulay stress):
       N       E                     dE             d eps       ncg     rms          rms(c)
DAV:   1    -0.739433321486E+03   -0.73943E+03   -0.48738E+00  1904   0.135E+01    0.357E+00
DAV:   2    -0.739437180429E+03   -0.38589E-02   -0.53406E-01  2464   0.451E+00    0.310E+00
DAV:   3    -0.739429619967E+03    0.75605E-02   -0.61433E-02  2136   0.145E+00    0.729E-01
DAV:   4    -0.739429992879E+03   -0.37291E-03   -0.62471E-03  2552   0.389E-01    0.443E-01
DAV:   5    -0.739430014703E+03   -0.21824E-04   -0.19344E-04  2264   0.547E-02    0.321E-01
DAV:   6    -0.739429968926E+03    0.45777E-04   -0.27691E-04  2000   0.754E-02    0.771E-02
DAV:   7    -0.739429981217E+03   -0.12291E-04   -0.53227E-05  1928   0.240E-02    0.302E-02
DAV:   8    -0.739429982050E+03   -0.83255E-06   -0.11604E-06  1008   0.670E-03
   1 F= -.73942998E+03 E0= -.73942998E+03  d E =-.492792E-34
  in kB      29.72285    29.72285    29.77989     0.00000     0.00000     0.00000
  external pressure =       29.74 kB  Pullay stress =        0.00 kB

MgI2 at 3 GPa, as DFT relaxed it:
P-3m1; a 4.045, b 4.045, c 6.492, α 90.0, β 90.0, γ 120.0
Mg 1b 0.000 0.000 0.500
I 2d 0.667 0.333 0.756
Mg has 6 I at 2.87 Å.

VASP's OSZICAR for MgI2 at 3 GPa, and the stress from its OUTCAR, to which the script adds a correction for the finite basis (the Pulay stress):
       N       E                     dE             d eps       ncg     rms          rms(c)
DAV:   1    -0.562897228463E+02   -0.56290E+02   -0.74377E-01  1400   0.379E+00    0.247E+00
DAV:   2    -0.562862459350E+02    0.34769E-02   -0.18447E-02  1760   0.609E-01    0.147E+00
DAV:   3    -0.562856936500E+02    0.55229E-03   -0.42739E-03  1536   0.278E-01    0.168E-01
DAV:   4    -0.562856698281E+02    0.23822E-04   -0.26385E-04  1696   0.747E-02    0.765E-02
DAV:   5    -0.562856836629E+02   -0.13835E-04   -0.52049E-05  1656   0.334E-02    0.470E-02
DAV:   6    -0.562856775991E+02    0.60639E-05   -0.67186E-06  1648   0.105E-02    0.822E-03
DAV:   7    -0.562856776484E+02   -0.49340E-07   -0.43247E-07  1232   0.265E-03
   1 F= -.56285678E+02 E0= -.56285678E+02  d E =-.282671E-28
  in kB      28.76932    28.76932    29.55854     0.00000    -0.00000     0.00000
  external pressure =       29.03 kB  Pullay stress =        0.00 kB

RbMgI3 at 3 GPa, as DFT relaxed it:
Pnma; a 9.722, b 4.248, c 16.003, α 90.0, β 90.0, γ 90.0
Rb 4c 0.926 0.250 0.328
Mg 4c 0.661 0.250 0.557
I 4c 0.211 0.750 0.288
I 4c 0.667 0.250 0.996
I 4c 0.030 0.250 0.106
Rb has 9 I at 3.51–4.00 Å; Mg has 6 I at 2.77–2.92 Å.

VASP's OSZICAR for RbMgI3 at 3 GPa, and the stress from its OUTCAR, to which the script adds a correction for the finite basis (the Pulay stress):
       N       E                     dE             d eps       ncg     rms          rms(c)
DAV:   1    -0.399611425575E+03   -0.39961E+03   -0.45192E+00  3296   0.722E+00    0.103E+01
DAV:   2    -0.399620360208E+03   -0.89346E-02   -0.28348E-01  3856   0.146E+00    0.379E+00
DAV:   3    -0.399621220469E+03   -0.86026E-03   -0.38441E-02  5160   0.424E-01    0.323E+00
DAV:   4    -0.399619041512E+03    0.21790E-02   -0.13811E-02  3976   0.506E-01    0.211E+00
DAV:   5    -0.399619358219E+03   -0.31671E-03   -0.59729E-03  3512   0.189E-01    0.780E-01
DAV:   6    -0.399619328652E+03    0.29568E-04   -0.39358E-04  4880   0.455E-02    0.582E-01
DAV:   7    -0.399619289017E+03    0.39635E-04   -0.14129E-04  3832   0.339E-02    0.108E-01
DAV:   8    -0.399619292743E+03   -0.37263E-05   -0.11678E-05  2680   0.968E-03
   1 F= -.39961929E+03 E0= -.39961929E+03  d E =-.843661E-16
  in kB      29.84360    29.12416    29.88690     0.00000     0.00000     0.00000
  external pressure =       29.62 kB  Pullay stress =        0.00 kB

Hg at 3 GPa, as DFT relaxed it:
I4/mmm; a 3.951, b 3.951, c 2.887, α 90.0, β 90.0, γ 90.0
Hg 2a 0.000 0.000 0.000
Hg has 10 neighbours at 2.89–3.14 Å.

VASP's OSZICAR for Hg at 3 GPa, and the stress from its OUTCAR, to which the script adds a correction for the finite basis (the Pulay stress):
       N       E                     dE             d eps       ncg     rms          rms(c)
DAV:   1    -0.486669607789E+02   -0.48667E+02   -0.27590E-01 32378   0.923E+00    0.130E+00
DAV:   2    -0.486495973158E+02    0.17363E-01   -0.32219E-02 37397   0.320E+00    0.836E-01
DAV:   3    -0.486489187899E+02    0.67853E-03   -0.31810E-03 36924   0.651E-01    0.349E-01
DAV:   4    -0.486487589981E+02    0.15979E-03   -0.19143E-04 29572   0.242E-01    0.811E-02
DAV:   5    -0.486487366157E+02    0.22382E-04   -0.19655E-05 33231   0.472E-02    0.145E-02
DAV:   6    -0.486487381698E+02   -0.15541E-05   -0.10257E-06 29751   0.777E-03    0.706E-03
DAV:   7    -0.486487395415E+02   -0.13717E-05   -0.22410E-07 22980   0.429E-03    0.162E-03
DAV:   8    -0.486487396772E+02   -0.13576E-06   -0.11787E-08 18069   0.158E-03
   1 F= -.48648740E+02 E0= -.48648339E+02  d E =-.801109E-03
  in kB      28.62328    28.62328    29.40625     0.00000    -0.00000     0.00000
  external pressure =       28.88 kB  Pullay stress =        0.00 kB
